# Ion migration and ionic conductivity: Fe5Pd4O2F14, polymorph S4

The nominal charges in Fe5Pd4O2F14 are Fe +2, Pd +2, O -2 and F -1.

Barrier for an F vacancy to cross polymorph S4 over F's own sites only, by nudged elastic bands in the learned potential, with a nominal charge that would be screened if this is a metal, as it was in the DFT relaxation (300 sites; 49 of 49 bands converged); each is a saddle above the lowest vacancy, and ± is the change in the limiting hop's own barrier in a larger box,
  though a way in more directions may need an earlier row's hop too, and share its error; indices refer to the smallest cell (a, b, c = 5.37, 5.37, 28.39 Å; α, β, γ = 85°, 85°, 63°), whose axes needn't be the conventional cell's; after molecular dynamics at 300 K the crystal relaxes to a form 1.9 meV per atom below its undistorted cell, in which the barriers may differ; hops over 3.22 Å were tried only where needed to join the sites, so a barrier may be too high
crosses                    barrier (eV)
along [0 1 0]              0.94 ± 0.01
within the (0 0 1) planes  0.95 ± 0.03
in all three directions    1.97 ± 0.17

Molecular dynamics with 5 of 252 F ions taken out, 120 ps each; a hop is a move of over 1.8 Å in 2 ps, even if later undone, while the ions' counts compare the run's end with its start; D and σ are means over three directions, and include any bounded motion too slow to level off in the run; ± is from resampling the ions, or for σ together from blocks; nominal charges, no dopants to trap vacancies, and an upper limit where under two ions went 6 Å
T (K)  hops  ions beyond 2 Å  beyond 6 Å  D (cm²/s)                  σ, ions independent (S/cm)  σ, all together over 5 ps (S/cm)
900    14    14               0           at most 6.24e-8 ± 1.74e-8  at most 4.74e-3 ± 1.32e-3   at most 1.68e-2 ± 2.95e-3
990    6     8                0           not resolved
1080   14    7                0           not resolved
1160   21    16               0           at most 8.56e-8 ± 2.55e-8  at most 5.03e-3 ± 1.50e-3   at most 2.68e-2 ± 4.18e-3
1250   31    23               0           at most 7.37e-8 ± 2.14e-8  at most 4.03e-3 ± 1.17e-3   at most 3.13e-2 ± 5.33e-3

Elements whose vacancies were not tried
O, Fe, Pd

Configurations for which the potential warned that its answers are less reliable, which the errors here leave out
in                       share (%)
the bands of F           9
the runs with vacancies  23

Not in the ±: the barriers to crossing for F may be far too high, and the easiest direction and ion may be others, since the search tried few hops beyond the shortest, and a missing hop can open an easier way.

Wall time and hardware
Nudged elastic bands of F in the learned potential, 299 to 799 atoms, 100682 configurations: 240 s on one NVIDIA H100 shared with up to 1 other run

Further known sources of error: forms, sites, paths or phases that the search missed.
